# The study of a defect in HSE06 for S2: MgCu2Se3O8

Its self-consistent runs, the preliminary ones and those for corrections included. Energies and band edges depend on the cutoff and k-points, and different programs and functionals share no zero. A gap that is reported also takes in k-points off these meshes
| Program | Functional | Cutoff (eV) | Cell | Å³/atom | k-points | Energy (eV) | Band edges on its mesh (eV) | Pressure (GPa) | Largest force (eV/Å) |
| --- | --- | --- | --- | --- | --- | --- | --- | --- | --- |
| Our DFT code | r2scan+rvv10 | 500 | Cu8Mg4Se12O32 | 13.459 | 8 | −144627.65893 | 7.7799 9.7761 | −0.298 | 0.1853 |
| Our DFT code | r2scan+rvv10 | 500 | Cu8Mg4Se12O32 | 13.484 | 8 | −144627.66750 | 7.7533 9.7841 | −0.004 | 0.0065 |
| Our DFT code | r2scan+rvv10 | 500 | Cu8Mg4Se12O32 | 13.484 | 31 | −144627.66758 | 7.7612 9.7679 | −0.004 | 0.0065 |
| Our DFT code | r2scan (the frozen core as stored) | 500 | Cu8Mg4Se12O32 | 13.484 | 8 | −144662.46525 | 7.7749 9.8099 | 1.030 | 0.0850 |
| Our DFT code | r2scan (the frozen core as stored) | 500 | Cu8Mg4Se12O32 | 13.484 | 31 | −144662.46532 | 7.7825 9.7961 | 1.030 | 0.0850 |
| Our DFT code | r2scan (the frozen core as stored) | 500 | Cu8Mg4Se12O32 | 13.484 | 31 | −144662.46532 | 7.7825 9.7961 |  |  |
| Our DFT code | hse06 (the frozen core as stored) | 500 | Cu8Mg4Se12O32 | 13.484 | 4 | −144459.45519 | 6.9452 10.1497 |  |  |
| Our DFT code | r2scan (the frozen core as stored) | 500 | Cu8Mg4Se12O32 | 13.484 | 18 | −144662.46536 | 7.7808 9.7917 | 1.030 | 0.0850 |
| VASP | r2scan | 420 | Cu8Mg4Se12O32 | 13.484 | 18 | −525.15742 |  | −0.586 | 0.2740 |
| VASP | r2scan+rvv10 | 420 | Cu8Mg4Se12O32 | 13.484 | 18 | −514.41352 |  | −1.553 | 0.3504 |
| Our DFT code | r2scan | 500 | Cu8Mg4Se12O32 | 13.484 | 8 | −144662.40064 | 7.7763 9.8128 | 1.070 | 0.0752 |
| Our DFT code | r2scan | 500 | Cu8Mg4Se12O32 | 13.484 | 31 | −144662.40072 | 7.7839 9.7990 | 1.070 | 0.0752 |
| Our DFT code | r2scan | 500 | Cu8Mg4Se12O32 | 13.484 | 8 | −144662.40064 | 7.7763 9.8128 |  |  |
| Our DFT code | r2scan | 500 | Cu8Mg4Se12O32 | 13.484 | 13 | −144662.40071 | 7.7815 9.7937 |  |  |

Its other runs
| Program | Run | Functional | Cutoff or basis | Atoms | k-mesh | Charge | Energy (eV) | Levels round the gap (eV) |
| --- | --- | --- | --- | --- | --- | --- | --- | --- |
| VASP | supercell | pbesol | 300 eV | 112 | one point |  | −616.11208 | 3.699 3.719 5.470 5.530 |
| VASP | supercell | pbesol | 300 eV | 112 | one point | -1 | −610.70264 | 3.660 3.710 5.396 5.481 |
| VASP | supercell | pbesol | 300 eV | 112 | one point | -1 | −610.90110 | 3.684 3.709 5.424 5.484 |
| VASP | supercell | pbesol | 300 eV | 112 | one point | -1 | −610.64567 | 3.683 3.733 5.423 5.472 |
| VASP | supercell | pbesol | 300 eV | 112 | one point | +1 | −617.99713 | 3.382 3.401 3.406 5.471 |
| VASP | supercell | pbesol | 300 eV | 112 | one point | +1 | −617.99820 | 3.384 3.403 3.409 5.467 |
| VASP | supercell | pbesol | 300 eV | 112 | one point | +1 | −617.99573 | 3.380 3.402 3.404 5.465 |
| VASP | supercell | pbesol | 300 eV | 112 | one point |  | −614.55159 | 3.485 3.509 5.451 5.503; 3.567 3.583 3.596 5.453 |
| VASP | supercell | pbesol | 300 eV | 112 | one point |  | −614.55147 | 3.487 3.510 5.447 5.502; 3.570 3.583 3.596 5.450 |
| VASP | supercell | r2scan+rvv10 | 420 eV | 112 | one point |  | −1028.96386 | 3.394 3.404 5.460 5.498 |
| VASP | supercell | r2scan+rvv10 | 420 eV | 112 | one point | -1 | −1021.91413 | 3.390 3.408 5.404 5.458 |
| VASP | supercell | r2scan+rvv10 | 420 eV | 112 | one point | +1 | −1028.37447 | 3.054 3.074 3.078 5.459 |
| VASP | supercell | r2scan+rvv10 | 420 eV | 112 | one point |  | −1025.29606 | 3.201 3.230 5.429 5.480; 3.288 3.321 3.338 5.431 |
| VASP | supercell distorted for a carrier | pbesol | 300 eV | 112 | one point | -1 | −610.75128 | 3.750 4.005 5.393 5.484 |
| VASP | supercell distorted for a carrier | pbesol | 300 eV | 112 | one point | -1 | −610.73485 | 3.762 4.022 5.387 5.487 |
| VASP | supercell distorted for a carrier | pbesol | 300 eV | 112 | one point | -1 | −610.63645 | 3.802 4.163 5.387 5.489 |
| VASP | supercell distorted for a carrier | pbesol | 300 eV | 112 | one point | -1 | −610.68345 | 3.751 4.117 5.390 5.480 |
| VASP | supercell distorted for a carrier | r2scan+rvv10 | 420 eV | 112 | one point | -1 | −1021.61074 | 3.552 4.001 5.370 5.463 |
| VASP | supercell distorted for a carrier | r2scan+rvv10 | 420 eV | 112 | one point | -1 | −1021.73097 | 3.501 3.764 5.349 5.454 |
| VASP | supercell | pbesol | 300 eV | 112 | one point | -1 | −610.90117 | 3.687 3.718 5.422 5.490 |
| VASP | supercell | pbesol | 300 eV | 112 | one point | -1 | −610.90299 | 3.689 3.715 5.421 5.487 |
| VASP | supercell | hse06 | 420 eV | 112 | one point | -1 | −731.84417 | 2.619 2.637 5.781 5.845 |
| VASP | supercell | hse06 | 420 eV | 112 | one point |  | −736.65580 | 2.579 2.605 5.844 5.885 |
| VASP | supercell | hse06 | 420 eV | 112 | one point |  | −734.89889 | 2.601 2.715 5.846 5.899; 2.609 2.718 3.216 5.847 |
